# A search for the first decomposition for S2: VBSO3

Its self-consistent runs, the preliminary ones and those for corrections included. Energies and band edges depend on the cutoff and k-points, and different programs and functionals share no zero
| Program | Functional | Cutoff (eV) | Cell | Å³/atom | k-points | Energy (eV) | Pressure (GPa) | Largest force (eV/Å) |
| --- | --- | --- | --- | --- | --- | --- | --- | --- |
| VASP | r2scan+rvv10 (spin) | 500 | V2B2O6 | 8.970 | 13 | −107.73004 |  | 0.0311 |
| VASP | r2scan+rvv10 (spin) | 600 | V2B2O6 | 8.882 | 13 | −107.76319 | −0.090 | 0.0002 |
| VASP | r2scan+rvv10 (spin) | 600 | V2B2O6 | 8.882 | 38 | −107.76356 | −0.096 | 0.0008 |
| VASP | r2scan+rvv10 | 500 | V2B2O6 | 8.882 | 17 | −104.93064 |  | 0.3429 |
| VASP | r2scan+rvv10 (spin) | 500 | V2B2O6 | 8.882 | 17 | −107.73449 |  | 0.0052 |
| VASP | r2scan+rvv10 (spin) | 500 | V2B2O6 | 8.882 | 17 | −107.66723 |  | 0.0211 |
| VASP | r2scan+rvv10 (spin) | 500 | V4B4O12 | 8.882 | 26 | −215.42836 |  | 0.0523 |
| VASP | r2scan+rvv10 (spin) | 500 | V2B2O6 | 8.882 | 20 | −107.73541 |  | 0.0054 |
| VASP | r2scan+rvv10 (spin) | 500 | V4B4O12 | 8.882 | 10 | −215.40261 |  | 0.0531 |
| VASP | r2scan+rvv10 (spin) | 500 | V4B4O12 | 8.882 | 26 | −215.39141 |  | 0.0513 |
| VASP | r2scan+rvv10 (spin) | 600 | V2B2O6 | 8.882 | 32 | −107.76370 | −0.097 | 0.0008 |
| VASP | r2scan+rvv10 | 600 | S1O2 | 650.000 | 1 | −22.10578 | 0.001 | 0.0071 |
| VASP | r2scan+rvv10 (spin) | 500 | B6O9 | 9.215 | 12 | −134.32141 |  | 0.0608 |
| VASP | r2scan+rvv10 | 600 | B6O9 | 8.861 | 7 | −134.36670 | −0.094 | 0.0182 |
| VASP | r2scan+rvv10 | 600 | B6O9 | 8.861 | 28 | −134.36687 | −0.128 | 0.0183 |
| VASP | r2scan+rvv10 (spin) | 500 | V8S12 | 16.235 | 8 | −244.95594 |  | 0.0484 |
| VASP | r2scan+rvv10 (spin) | 600 | V8S12 | 15.950 | 8 | −245.26217 | 0.035 | 0.0024 |
| VASP | r2scan+rvv10 (spin) | 600 | V8S12 | 15.950 | 21 | −245.27306 | 0.045 | 0.0093 |
| VASP | r2scan+rvv10 | 500 | V8S12 | 15.950 | 8 | −242.87951 |  | 0.4123 |
| VASP | r2scan+rvv10 (spin) | 500 | V8S12 | 15.950 | 8 | −245.10467 |  | 0.0019 |
| VASP | r2scan+rvv10 (spin) | 500 | V8S12 | 15.950 | 8 | −245.09649 |  | 0.0291 |
| VASP | r2scan+rvv10 (spin) | 500 | V8S12 | 15.950 | 8 | −245.01782 |  | 0.0901 |
| VASP | r2scan+rvv10 (spin) | 500 | V16S24 | 15.950 | 10 | −490.12739 |  | 0.1266 |
| VASP | r2scan+rvv10 (spin) | 500 | V8S12 | 15.950 | 8 | −245.09359 |  | 0.1043 |
| VASP | r2scan+rvv10 (spin) | 600 | V8S12 | 15.950 | 12 | −245.25860 | −0.284 | 0.1081 |
| VASP | r2scan+rvv10 (spin) | 500 | V2S4 | 19.661 | 14 | −69.10432 |  | 0.0063 |
| VASP | r2scan+rvv10 (spin) | 600 | V2S4 | 17.655 | 14 | −69.24110 | 0.012 | 0.0009 |
| VASP | r2scan+rvv10 (spin) | 600 | V2S4 | 17.678 | 16 | −69.24514 | −0.003 | 0.0011 |
| VASP | r2scan+rvv10 | 500 | V2S4 | 17.678 | 28 | −68.90871 |  | 0.2030 |
| VASP | r2scan+rvv10 (spin) | 500 | V2S4 | 17.678 | 28 | −69.20582 |  | 0.0103 |
| VASP | r2scan+rvv10 (spin) | 500 | V2S4 | 17.678 | 28 | −69.20843 |  | 0.0130 |
| VASP | r2scan+rvv10 (spin) | 500 | V4S8 | 17.678 | 36 | −138.02289 |  | 0.1055 |
| VASP | r2scan+rvv10 (spin) | 500 | V4S8 | 17.678 | 36 | −138.02284 |  | 0.1070 |
| VASP | r2scan+rvv10 (spin) | 600 | V2S4 | 17.678 | 28 | −69.24786 | 0.198 | 0.0195 |
| VASP | r2scan+rvv10 (spin) | 500 | V2S4 | 19.661 | 28 | −69.11017 |  | 0.0024 |
| VASP | r2scan+rvv10 (spin) | 500 | V2S4 | 19.661 | 28 | −69.11165 |  | 0.0033 |
| VASP | r2scan+rvv10 (spin) | 500 | V4S8 | 19.661 | 36 | −137.79562 |  | 0.1190 |
| VASP | r2scan+rvv10 (spin) | 500 | V3S4 | 15.619 | 18 | −87.43169 |  | 0.1229 |
| VASP | r2scan+rvv10 (spin) | 600 | V3S4 | 15.398 | 28 | −87.49429 | 0.214 | 0.0212 |
| VASP | r2scan+rvv10 | 500 | V3S4 | 15.398 | 72 | −86.66699 |  | 0.4260 |
| VASP | r2scan+rvv10 (spin) | 500 | V3S4 | 15.398 | 72 | −87.43700 |  | 0.0322 |
| VASP | r2scan+rvv10 (spin) | 500 | V3S4 | 15.398 | 72 | −87.43701 |  | 0.0338 |
| VASP | r2scan+rvv10 (spin) | 500 | V3S4 | 15.398 | 72 | −87.57552 |  | 1.1070 |
| VASP | r2scan+rvv10 (spin) | 500 | V6S8 | 15.398 | 76 | −174.94963 |  | 1.0558 |
| VASP | r2scan+rvv10 (spin) | 500 | V3S4 | 15.398 | 86 | −87.43517 |  | 0.0458 |
| VASP | r2scan+rvv10 (spin) | 500 | V6S8 | 15.398 | 39 | −175.02250 |  | 0.9478 |
| VASP | r2scan+rvv10 (spin) | 500 | V3S4 | 15.398 | 69 | −87.43676 |  | 0.0251 |
| VASP | r2scan+rvv10 (spin) | 500 | V6S8 | 15.398 | 39 | −175.12804 |  | 0.9928 |
| VASP | r2scan+rvv10 (spin) | 500 | V6S8 | 15.398 | 39 | −175.00931 |  | 0.9322 |
| VASP | r2scan+rvv10 (spin) | 500 | V3S4 | 15.398 | 72 | −87.43658 |  | 0.0267 |
| VASP | r2scan+rvv10 (spin) | 500 | V6S8 | 15.398 | 39 | −175.19979 |  | 1.0973 |
| VASP | r2scan+rvv10 (spin) | 600 | V6S8 | 16.236 | 17 | −175.80263 | −0.067 | 0.0394 |
| VASP | r2scan+rvv10 (spin) | 600 | V3S4 | 16.234 | 28 | −87.86030 | −0.008 | 0.0066 |
| VASP | r2scan+rvv10 (spin) | 600 | V6S8 | 16.236 | 64 | −175.79964 | 0.060 | 0.0526 |
| VASP | r2scan+rvv10 (spin) | 600 | V3S4 | 16.234 | 128 | −87.85829 | −0.007 | 0.0137 |
| VASP | r2scan+rvv10 (spin) | 500 | V3S4 | 16.236 | 72 | −87.49654 |  | 0.4017 |
| VASP | r2scan+rvv10 (spin) | 500 | V3S4 | 16.236 | 72 | −87.65066 |  | 0.2645 |
| VASP | r2scan+rvv10 (spin) | 500 | V6S8 | 16.236 | 61 | −175.90098 |  | 0.1601 |
| VASP | r2scan+rvv10 (spin) | 500 | V3S4 | 16.236 | 72 | −87.45386 |  | 0.1299 |
| VASP | r2scan+rvv10 (spin) | 500 | V6S8 | 16.236 | 39 | −175.70224 |  | 0.0535 |
| VASP | r2scan+rvv10 (spin) | 500 | V3S4 | 16.236 | 72 | −87.49754 |  | 0.4132 |
| VASP | r2scan+rvv10 (spin) | 500 | V6S8 | 16.236 | 61 | −175.67534 |  | 0.2679 |
| VASP | r2scan+rvv10 (spin) | 500 | V6S8 | 16.236 | 39 | −175.46255 |  | 0.2226 |
| VASP | r2scan+rvv10 (spin) | 500 | V3S4 | 16.236 | 69 | −87.49541 |  | 0.4045 |
| VASP | r2scan+rvv10 (spin) | 600 | V6S8 | 16.409 | 26 | −176.06629 | −0.015 | 0.0177 |
| VASP | r2scan+rvv10 (spin) | 600 | V6S8 | 16.409 | 61 | −176.06334 | 0.086 | 0.0096 |
| VASP | r2scan+rvv10 (spin) | 600 | V6S8 | 16.409 | 112 | −176.06371 | 0.085 | 0.0110 |
| VASP | r2scan+rvv10 (spin) | 500 | V4S16 | 23.352 | 6 | −200.86281 |  | 0.2053 |
| VASP | r2scan+rvv10 | 600 | V4S16 | 20.803 | 6 | −201.21303 | −0.026 | 0.0227 |
| VASP | r2scan+rvv10 | 600 | V4S16 | 20.772 | 6 | −201.21363 | 0.010 | 0.0089 |
| VASP | r2scan+rvv10 (spin) | 500 | V4S16 | 20.772 | 6 | −201.35310 |  | 0.9590 |
| VASP | r2scan+rvv10 | 500 | V4S16 | 20.772 | 6 | −201.11687 |  | 0.0263 |
| VASP | r2scan+rvv10 (spin) | 500 | V8S32 | 20.772 | 4 | −402.71033 |  | 0.9705 |
| VASP | r2scan+rvv10 (spin) | 600 | V4S16 | 21.009 | 6 | −201.71589 | −0.009 | 0.0109 |
| VASP | r2scan+rvv10 (spin) | 600 | V4S16 | 21.009 | 18 | −201.71820 | 0.075 | 0.0102 |
| VASP | r2scan+rvv10 (spin) | 500 | V4S16 | 21.009 | 22 | −200.67438 |  | 0.1299 |
| VASP | r2scan+rvv10 (spin) | 500 | V4S16 | 21.009 | 22 | −201.36375 |  | 0.8058 |
| VASP | r2scan+rvv10 (spin) | 500 | V4S16 | 21.009 | 22 | −201.62460 |  | 0.0139 |
| VASP | r2scan+rvv10 (spin) | 500 | V4S16 | 21.009 | 22 | −201.24545 |  | 1.0400 |
| VASP | r2scan+rvv10 (spin) | 500 | V8S32 | 21.009 | 17 | −403.25396 |  | 0.0167 |
| VASP | r2scan+rvv10 (spin) | 500 | V4S16 | 21.009 | 27 | −200.67339 |  | 0.1278 |
| VASP | r2scan+rvv10 (spin) | 600 | V4S16 | 21.028 | 6 | −201.50403 | −0.008 | 0.0070 |
| VASP | r2scan+rvv10 (spin) | 600 | V4S16 | 21.028 | 18 | −201.50598 | 0.059 | 0.0058 |
